# A search for the whole electrode reaction for F1-1: Zr2Ti2Mn3Fe2Sn3F44

Its self-consistent runs, the preliminary ones and those for corrections included. Energies and band edges depend on the cutoff and k-points, and different programs and functionals share no zero
| Program | Functional | Cutoff (eV) | Cell | Å³/atom | k-points | Energy (eV) | Pressure (GPa) | Largest force (eV/Å) |
| --- | --- | --- | --- | --- | --- | --- | --- | --- |
| VASP | r2scan+rvv10 (spin) | 500 | Fe2F6 | 12.283 | 13 | −67.98417 |  | 0.0476 |
| VASP | r2scan+rvv10 (spin) | 600 | Fe2F6 | 11.911 | 10 | −68.11831 | 0.005 | 0.0015 |
| VASP | r2scan+rvv10 | 500 | Fe2F6 | 11.911 | 13 | −63.11459 |  | 0.6671 |
| VASP | r2scan+rvv10 (spin) | 500 | Fe2F6 | 11.911 | 13 | −67.98837 |  | 0.0111 |
| VASP | r2scan+rvv10 (spin) | 500 | Fe2F6 | 11.911 | 13 | −68.33049 |  | 0.1165 |
| VASP | r2scan+rvv10 (spin) | 500 | Fe4F12 | 11.911 | 16 | −136.20749 |  | 0.1382 |
| VASP | r2scan+rvv10 (spin) | 500 | Fe4F12 | 11.911 | 8 | −136.34134 |  | 0.2081 |
| VASP | r2scan+rvv10 (spin) | 500 | Fe4F12 | 11.911 | 16 | −136.43503 |  | 0.1391 |
| VASP | r2scan+rvv10 (spin) | 600 | Fe2F6 | 11.923 | 10 | −68.47519 | −0.068 | 0.0034 |
| VASP | r2scan+rvv10 (spin) | 500 | Mn4F16 | 12.759 | 8 | −160.50794 |  | 0.4167 |
| VASP | r2scan+rvv10 (spin) | 600 | Mn4F16 | 11.637 | 6 | −160.60098 | −0.051 | 0.0156 |
| VASP | r2scan+rvv10 | 500 | Mn4F16 | 11.637 | 8 | −150.71328 |  | 0.6229 |
| VASP | r2scan+rvv10 (spin) | 500 | Mn4F16 | 11.637 | 8 | −160.61194 |  | 0.0426 |
| VASP | r2scan+rvv10 (spin) | 500 | Mn4F16 | 11.637 | 10 | −160.62409 |  | 0.0873 |
| VASP | r2scan+rvv10 (spin) | 500 | Mn4F16 | 11.637 | 8 | −160.61046 |  | 0.0363 |
| VASP | r2scan+rvv10 (spin) | 500 | Mn8F32 | 11.637 | 7 | −321.16904 |  | 0.0856 |
| VASP | r2scan+rvv10 (spin) | 500 | Mn4F16 | 11.637 | 11 | −160.61376 |  | 0.0424 |
| VASP | r2scan+rvv10 (spin) | 600 | Mn4F16 | 11.637 | 27 | −160.61210 | −0.061 | 0.0689 |
| VASP | r2scan+rvv10 (spin) | 500 | Mn2F6 | 13.668 | 17 | −71.84267 |  | 0.0373 |
| VASP | r2scan+rvv10 (spin) | 600 | Mn2F6 | 12.461 | 24 | −71.87820 | −0.060 | 0.0074 |
| VASP | r2scan+rvv10 (spin) | 600 | Mn2F6 | 12.377 | 23 | −71.89518 | 0.064 | 0.0066 |
| VASP | r2scan+rvv10 (spin) | 600 | Mn2F6 | 12.377 | 68 | −71.89193 | 0.130 | 0.0760 |
| VASP | r2scan+rvv10 (spin) | 500 | Mn2F6 | 12.377 | 44 | −71.59197 |  | 1.0385 |
| VASP | r2scan+rvv10 (spin) | 500 | Mn2F6 | 12.377 | 44 | −71.88861 |  | 0.0784 |
| VASP | r2scan+rvv10 (spin) | 500 | Mn4F12 | 12.377 | 26 | −143.61460 |  | 0.4205 |
| VASP | r2scan+rvv10 (spin) | 500 | Mn4F12 | 12.377 | 26 | −143.24393 |  | 0.8805 |
| VASP | r2scan+rvv10 (spin) | 500 | Mn4F12 | 12.377 | 25 | −143.51752 |  | 0.4931 |
| VASP | r2scan+rvv10 (spin) | 500 | Mn2F6 | 12.377 | 46 | −71.87882 |  | 0.0547 |
| VASP | r2scan+rvv10 (spin) | 500 | Mn4F12 | 12.377 | 25 | −143.52435 |  | 0.5323 |
| VASP | r2scan+rvv10 (spin) | 500 | Mn2F6 | 12.377 | 46 | −71.88487 |  | 0.0517 |
| VASP | r2scan+rvv10 (spin) | 600 | Mn2F6 | 11.724 | 17 | −71.80484 | −0.011 | 0.0030 |
| VASP | r2scan+rvv10 (spin) | 600 | Mn2F6 | 12.377 | 150 | −71.89307 | 0.135 | 0.0315 |
| VASP | r2scan+rvv10 (spin) | 500 | Sn1F4 | 13.964 | 12 | −48.78320 |  | 0.0914 |
| VASP | r2scan+rvv10 | 600 | Sn1F4 | 12.741 | 12 | −48.84152 | 0.053 | 0.0199 |
| VASP | r2scan+rvv10 | 600 | Sn1F4 | 12.714 | 12 | −48.84157 | 0.002 | 0.0003 |
| VASP | r2scan+rvv10 | 600 | Sn1F4 | 12.714 | 38 | −48.84040 | −0.134 | 0.0017 |
| VASP | r2scan+rvv10 (spin) | 500 | Ti2F8 | 12.871 | 9 | −88.83157 |  | 0.1337 |
| VASP | r2scan+rvv10 | 600 | Ti2F8 | 12.195 | 9 | −88.89187 | 0.122 | 0.0317 |
| VASP | r2scan+rvv10 | 600 | Ti2F8 | 12.195 | 30 | −88.89255 | 0.163 | 0.0321 |
| VASP | r2scan+rvv10 (spin) | 500 | Zr4F16 | 12.027 | 11 | −224.07133 |  | 0.0439 |
| VASP | r2scan+rvv10 | 600 | Zr4F16 | 11.858 | 6 | −224.08646 | −0.092 | 0.0165 |
| VASP | r2scan+rvv10 | 600 | Zr4F16 | 11.858 | 32 | −224.08628 | −0.094 | 0.0166 |
| VASP | r2scan+rvv10 (spin) | 500 | Li1F1 | 8.176 | 20 | −13.27824 |  | 0.0000 |
| VASP | r2scan+rvv10 | 600 | Li1F1 | 7.865 | 16 | −13.28396 | 0.098 | 0.0000 |
| VASP | r2scan+rvv10 | 600 | Li1F1 | 7.865 | 56 | −13.28395 | −0.220 | 0.0000 |
| VASP | r2scan+rvv10 (spin) | 500 | Ti1Fe1 | 12.696 | 19 | −30.55303 |  | 0.0000 |
| VASP | r2scan+rvv10 | 600 | Ti1Fe1 | 12.561 | 40 | −30.62982 | 0.190 | 0.0000 |
| VASP | r2scan+rvv10 (spin) | 500 | Ti1Fe1 | 12.561 | 70 | −30.55557 |  | 0.0000 |
| VASP | r2scan+rvv10 | 500 | Ti1Fe1 | 12.561 | 70 | −30.55557 |  | 0.0000 |
| VASP | r2scan+rvv10 (spin) | 500 | Ti2Fe2 | 12.561 | 35 | −61.11136 |  | 0.0000 |
| VASP | r2scan+rvv10 (spin) | 500 | Ti2Fe2 | 12.561 | 115 | −61.11567 |  | 0.0000 |
| VASP | r2scan+rvv10 | 500 | Ti1Fe1 | 12.561 | 85 | −30.55783 |  | 0.0000 |
| VASP | r2scan+rvv10 (spin) | 500 | Ti2Fe2 | 12.561 | 115 | −61.11593 |  | 0.0000 |
| VASP | r2scan+rvv10 (spin) | 500 | Ti4Fe4 | 12.561 | 60 | −122.23201 |  | 0.0000 |
| VASP | r2scan+rvv10 (spin) | 500 | Ti1Fe1 | 14.335 | 60 | −30.43388 |  | 0.0000 |
| VASP | r2scan+rvv10 (spin) | 500 | Ti2Fe2 | 14.335 | 35 | −60.57619 |  | 0.0000 |
| VASP | r2scan+rvv10 (spin) | 500 | Ti1Fe1 | 14.335 | 70 | −30.44216 |  | 0.0000 |
| VASP | r2scan+rvv10 | 600 | Ti1Fe1 | 12.561 | 168 | −30.62735 | 0.111 | 0.0000 |
| VASP | r2scan+rvv10 (spin) | 500 | Li30Sn8 | 18.597 | 3 | −331.44026 |  | 0.0496 |
| VASP | r2scan+rvv10 | 600 | Li30Sn8 | 18.611 | 4 | −331.71200 | 0.066 | 0.0054 |
| VASP | r2scan+rvv10 | 600 | Li30Sn8 | 18.611 | 8 | −331.67469 | −0.025 | 0.0121 |
| VASP | r2scan+rvv10 (spin) | 500 | Zr2Mn4 | 16.391 | 8 | −113.42295 |  | 0.0000 |
| VASP | r2scan+rvv10 (spin) | 600 | Zr2Mn4 | 16.969 | 10 | −113.53008 | 0.101 | 0.0000 |
| VASP | r2scan+rvv10 (spin) | 500 | Zr2Mn4 | 16.969 | 16 | −113.43217 |  | 0.0000 |
| VASP | r2scan+rvv10 (spin) | 500 | Zr2Mn4 | 16.969 | 16 | −113.43216 |  | 0.0000 |
| VASP | r2scan+rvv10 (spin) | 500 | Zr2Mn4 | 16.969 | 30 | −113.55629 |  | 0.0000 |
| VASP | r2scan+rvv10 (spin) | 500 | Zr4Mn8 | 16.969 | 20 | −226.69479 |  | 0.1761 |
| VASP | r2scan+rvv10 (spin) | 500 | Zr4Mn8 | 16.969 | 20 | −227.03537 |  | 0.3646 |
| VASP | r2scan+rvv10 (spin) | 600 | Zr2Mn4 | 16.420 | 13 | −113.67600 | −0.201 | 0.0000 |
| VASP | r2scan+rvv10 (spin) | 600 | Zr2Mn4 | 16.420 | 59 | −113.69790 | −0.700 | 0.0000 |
| VASP | r2scan+rvv10 (spin) | 500 | Zr10Sn6 | 22.753 | 9 | −399.71246 |  | 0.0323 |
| VASP | r2scan+rvv10 | 600 | Zr10Sn6 | 22.595 | 9 | −399.96462 | 0.019 | 0.0041 |
| VASP | r2scan+rvv10 (spin) | 500 | Zr10Sn6 | 22.595 | 16 | −399.66780 |  | 0.0764 |
| VASP | r2scan+rvv10 | 500 | Zr10Sn6 | 22.595 | 16 | −399.66631 |  | 0.0760 |
| VASP | r2scan+rvv10 | 600 | Zr10Sn6 | 22.595 | 20 | −399.95467 | −0.017 | 0.0527 |
